# Powder patterns and thermal motion: TiBe2Se3O10, polymorph S6

DFT here is VASP in r²SCAN+rVV10.

The nominal charges in TiBe2Se3O10 are Ti +4, Be +2, Se +4 and O -2.

Conventional cell of polymorph S6 at 300 K, from DFT's static cell and the learned potential's expansion by zero-point and thermal motion together
| Space group | a (Å) | b | c | α (°) | β | γ |
| --- | --- | --- | --- | --- | --- | --- |
| P1 | 4.893 | 6.961 | 7.433 | 65.1 | 71.0 | 77.4 |

Its highest X-ray peaks from 2θ = 3.1° to 70°, simulated for a wavelength of 1.5406 Å and lines 0.12° wide, each given by the reflection that adds the most at its top, and how far the learned potential's own cell would shift that
| h k l | d (Å) | 2θ (°) | Peak's height (highest = 100) | Shift in 2θ (°) |
| --- | --- | --- | --- | --- |
| 1 1 0 | 3.894 | 22.82 | 79 | 0.05 |
| 1 −1 0 | 3.558 | 25.00 | 85 | −0.11 |
| 0 1 2 | 3.475 | 25.61 | 100 | −0.08 |
| 1 0 −1 | 3.362 | 26.49 | 100 | −0.02 |
| 0 2 0 | 3.142 | 28.38 | 81 | −0.03 |
| 1 0 2 | 3.064 | 29.12 | 78 | −0.20 |

Mean square displacements in S6 at 300 K, in the learned potential (Å²)
| Be | O | Ti | Se |
| --- | --- | --- | --- |
| 0.0108 | 0.0179 | 0.0090 | 0.0108 |

Limits and warnings
Texture, absorption, anomalous scattering and diffuse scattering are left out.
With the force constants interpolated between the supercell's own wave vectors, S6 has imaginary modes down to 0.41i THz, which are left out of any sum that meets them. At q = (−1/8, 0, 0) in the conventional cell's reciprocal axes, interpolation gives 0.41i THz, and a supercell that holds that wave vector gives 0.63 THz. So that mode is an artefact of the interpolation. False softness tends to overstate the atoms' thermal motion, and makes other values that hang on the lowest modes less sure.
For Se in S6 41% of the rms force isn't harmonic at 600 K, so that element's motion is rough from there.
No separate long-range electric term is added to the phonons, so the splitting of longitudinal from transverse optical modes is missing at Γ and rough near it.




Further known sources of error: the form of the fit or interpolation.